# A search for the first reaction for S1: Rb3Sb5Br28

Its self-consistent runs, the preliminary ones and those for corrections included. Energies and band edges depend on the cutoff and k-points, and different programs and functionals share no zero
| Program | Functional | Cutoff (eV) | Cell | Å³/atom | k-points | Energy (eV) | Pressure (GPa) | Largest force (eV/Å) |
| --- | --- | --- | --- | --- | --- | --- | --- | --- |
| VASP | r2scan+rvv10 (spin) | 500 | Sb4Br12 | 37.104 | 6 | −268.57984 |  | 0.0570 |
| VASP | r2scan+rvv10 | 600 | Sb4Br12 | 33.514 | 5 | −268.77924 | −0.033 | 0.0078 |
| VASP | r2scan+rvv10 | 600 | Sb4Br12 | 33.514 | 16 | −268.77984 | −0.038 | 0.0071 |
| VASP | r2scan+rvv10 (spin) | 500 | Rb2Sb2Br12 | 34.210 | 6 | −253.59374 |  | 0.0715 |
| VASP | r2scan+rvv10 | 600 | Rb2Sb2Br12 | 32.307 | 4 | −253.67379 | 0.034 | 0.0053 |
| VASP | r2scan+rvv10 | 600 | Rb2Sb2Br12 | 32.307 | 18 | −253.68259 | 0.050 | 0.0086 |
| VASP | r2scan+rvv10 | 600 | O1H2 | 650.000 | 1 | −15.06425 | −0.002 | 0.0013 |
| VASP | r2scan+rvv10 | 600 | O1H2 | 650.000 | 1 | −15.06426 | −0.002 | 0.0012 |
| VASP | r2scan+rvv10 (spin) | 500 | H24O12 | 7.553 | 6 | −189.25167 |  | 0.1471 |
| VASP | r2scan+rvv10 | 600 | H24O12 | 7.623 | 6 | −189.36414 | 0.038 | 0.0126 |
| VASP | r2scan+rvv10 | 600 | H24O12 | 7.623 | 16 | −189.36346 | −0.243 | 0.0133 |
| VASP | r2scan+rvv10 (spin) | 500 | H24O12 | 7.799 | 6 | −189.14530 |  | 0.1302 |
| VASP | r2scan+rvv10 | 600 | H24O12 | 7.701 | 6 | −189.29033 | 0.054 | 0.0072 |
| VASP | r2scan+rvv10 | 600 | H24O12 | 7.701 | 18 | −189.29000 | −0.189 | 0.0077 |
| VASP | r2scan+rvv10 (spin) | 500 | H8O4 | 6.227 | 12 | −63.04217 |  | 0.1829 |
| VASP | r2scan+rvv10 | 600 | H8O4 | 6.065 | 12 | −63.09342 | 0.128 | 0.0228 |
| VASP | r2scan+rvv10 | 600 | H8O4 | 6.065 | 40 | −63.09322 | −0.156 | 0.0229 |
| VASP | r2scan+rvv10 (spin) | 500 | Sb4O8 | 12.907 | 13 | −166.10136 |  | 0.0463 |
| VASP | r2scan+rvv10 | 600 | Sb4O8 | 12.703 | 12 | −166.12625 | 0.141 | 0.0151 |
| VASP | r2scan+rvv10 | 600 | Sb4O8 | 12.703 | 42 | −166.12325 | 0.116 | 0.0169 |
| VASP | r2scan+rvv10 (spin) | 500 | Sb4H28Br24O12 | 18.919 | 3 | −634.05859 |  | 0.1925 |
| VASP | r2scan+rvv10 | 600 | Sb4H28Br24O12 | 17.621 | 3 | −634.47180 | −0.017 | 0.0199 |
| VASP | r2scan+rvv10 | 600 | Sb4H28Br24O12 | 17.621 | 9 | −634.49866 | −0.061 | 0.0189 |
| VASP | r2scan+rvv10 (spin) | 500 | Rb2Sb10O26 | 13.395 | 7 | −495.99526 |  | 0.1092 |
| VASP | r2scan+rvv10 | 600 | Rb2Sb10O26 | 13.256 | 5 | −496.04560 | 0.017 | 0.0150 |
| VASP | r2scan+rvv10 | 600 | Rb2Sb10O26 | 13.256 | 22 | −496.05618 | 0.033 | 0.0197 |
| VASP | r2scan+rvv10 (spin) | 500 | Sb2H10Br12O4 | 22.101 | 6 | −284.97442 |  | 0.1329 |
| VASP | r2scan+rvv10 | 600 | Sb2H10Br12O4 | 20.116 | 4 | −285.17551 | 0.014 | 0.0097 |
| VASP | r2scan+rvv10 | 600 | Sb2H10Br12O4 | 20.116 | 17 | −285.18463 | −0.012 | 0.0100 |
